# Optical properties: Li4Fe2SnBr14, polymorph F2

The nominal charges in Li4Fe2SnBr14 are Li +1, Fe +3, Sn +4 and Br -1.

Optical properties of Li4Fe2SnBr14 in polymorph F2
Structure: F2-1 (P-1), 42 atoms, standing for 100% of the weight at 300 K
That share includes any other orderings that were assigned to it
Spins: collinear, with opposed sublattices, the lowest order found in this cell; U − J: Fe 2.2 eV, as calculated in VASP for this composition, chosen within the range tried to match HSE06's moment
Method: independent electrons in r²SCAN+rVV10+U, shifted by 0.70 eV to HSE06's gap
Left out: excitons, local fields (not in the ±; a field response has them), transitions that need a phonon, spin–orbit coupling in the spectrum, bands over 25 eV up, transitions within an open shell
Not converged: absorption just above the edge, and so its onset and a film's efficiency


VASP, diagonal of the static dielectric tensor before the shift (principal values and birefringence use the whole tensor)
     E(ev)        X           Y           Z
    0.000000    4.737746    4.461557    4.633071

VASP, HSE06's levels at the band edges (eV; both spins have the same)
 spin component 1
 k-point     1 :       0.0000    0.0000    0.0000
  band No.  band energies     occupation
    155      -0.4432      1.00000
    156      -0.3864      1.00000
    157       2.1891      0.00000
    158       2.2383      0.00000
 spin component 2
 k-point     2 :       0.5000    0.0000    0.0000
  band No.  band energies     occupation
    155      -0.5366      1.00000
    156      -0.5243      1.00000
    157       2.1885      0.00000
    158       2.1931      0.00000

Direct transitions in r²SCAN+rVV10+U, with oscillator strengths f along x, y, z
lowest: 1.882 eV at (0, 0, 0.5), (Br p 94%) → (Fe d 94%), f = 0.0576, 0.0048, 0.0001

First and highest prominent peaks of the mean ε₂ below 13 eV
3.42 eV: 3.02, Br p → Fe d 58% and Br p → Br p 27%
6.66 eV: 2.71, Br p → Br p 38% and Br p → Sn s 15%
10.38 eV: 5.89, Br p → Br d 34% and Br p → Br p 24%

Colour of daylight after 10 µm (CIELAB)
after the shift: L* 99, a* -27, b* 90
with no shift: L* 7, a* 42, b* 13

Values (± is the change between k-meshes, and at least the last digit; the spectrum's two meshes share their count along a₂)
Gap in r²SCAN+rVV10+U (eV): 1.87
Gap in HSE06 (eV): 2.57 ± 0.07
Least direct gap after the shift (eV): 2.58 ± 0.07
Gap in HSE06 with r²SCAN+U's spin–orbit change (eV): 2.48 ± 0.07
Mean electronic permittivity after the shift: 4.21 ± 0.04
Most that the missing bands could add to it, by the sum rule: 0.15
Mean permittivity with no shift: 4.61
Mean index at 589 nm: 2.209 ± 0.023
Birefringence at 589 nm without local fields: 0.100 ± 0.013
Energy at which absorption first reaches 1 per µm (eV): 2.60 ± 0.07
Absorption 0.5 eV above the least direct gap (1/µm): 13.1 ± 0.4
Ideal solar efficiency of a 500 nm film (%): 10.4 ± 1.3
Solar limit of a perfect absorber with the same gap (%): 11.2 ± 1.4



Wall time and hardware
r²SCAN+rVV10+U, self-consistent (for the spectrum), in VASP at 600 eV, 42 atoms of F2-1 (P-1), 12 k-points, 195 bands: 1377 s on 60 CPU cores (Intel(R) Xeon(R) Processor)
r²SCAN+rVV10+U, dielectric function at the held density (for the spectrum), in VASP at 600 eV, 42 atoms of F2-1 (P-1), 4 k-points, 480 bands: 309 s on 60 CPU cores (Intel(R) Xeon(R) Processor)
r²SCAN+rVV10+U, dielectric function at the held density (for the spectrum), in VASP at 600 eV, 42 atoms of F2-1 (P-1), 12 k-points, 480 bands: 942 s on 60 CPU cores (Intel(R) Xeon(R) Processor)
r²SCAN+rVV10+U, dipoles at single k-points at the held density (for the spectrum), in VASP at 600 eV, 42 atoms of F2-1 (P-1), 2 k-points, 240 bands: 201 s on 60 CPU cores (Intel(R) Xeon(R) Processor)
r²SCAN+U, self-consistent (for HSE06's gap), in VASP at 500 eV, 42 atoms of F2-1 (P-1), 2 k-points, 195 bands: 166 s on 60 CPU cores (Intel(R) Xeon(R) Processor)
r²SCAN+U, continued with the band edges' points (for HSE06's gap), in VASP at 500 eV, 42 atoms of F2-1 (P-1), 2 k-points, 195 bands: 119 s on 60 CPU cores (Intel(R) Xeon(R) Processor)
HSE06, self-consistent from converged r²SCAN+U orbitals (for HSE06's gap), in VASP at 500 eV, 42 atoms of F2-1 (P-1), 2 k-points, 180 bands: 250 s on 60 CPU cores (Intel(R) Xeon(R) Processor)
r²SCAN+U, self-consistent (for the error bar of HSE06's gap), in VASP at 500 eV, 42 atoms of F2-1 (P-1), 1 k-point, 195 bands: 139 s on 60 CPU cores (AMD EPYC)
r²SCAN+U, continued with the band edges' points (for the error bar of HSE06's gap), in VASP at 500 eV, 42 atoms of F2-1 (P-1), 1 k-point, 195 bands: 78 s on 60 CPU cores (AMD EPYC)
HSE06, self-consistent from converged r²SCAN+U orbitals (for the error bar of HSE06's gap), in VASP at 500 eV, 42 atoms of F2-1 (P-1), 1 k-point, 180 bands: 169 s on 60 CPU cores (AMD EPYC)
r²SCAN+U, self-consistent (for the spin–orbit change), in VASP at 500 eV, 42 atoms of F2-1 (P-1), 2 k-points, 195 bands: 278 s on 60 CPU cores (Intel(R) Xeon(R) Processor)
r²SCAN+U, continued with the band edges' points (for the spin–orbit change), in VASP at 500 eV, 42 atoms of F2-1 (P-1), 2 k-points, 195 bands: 226 s on 60 CPU cores (Intel(R) Xeon(R) Processor)
Rough PBE+U steps, only to start the orbitals of spinors (for the spin–orbit change), in VASP at 500 eV, 42 atoms of F2-1 (P-1), 2 k-points, 390 bands: 334 s on 60 CPU cores (Intel(R) Xeon(R) Processor)
r²SCAN+U with spin–orbit coupling, self-consistent (for the spin–orbit change), in VASP at 500 eV, 42 atoms of F2-1 (P-1), 2 k-points, 390 bands: 2292 s on 60 CPU cores (Intel(R) Xeon(R) Processor)
r²SCAN+U with spin–orbit coupling, continued with the band edges' points (for the spin–orbit change), in VASP at 500 eV, 42 atoms of F2-1 (P-1), 2 k-points, 390 bands: 613 s on 60 CPU cores (Intel(R) Xeon(R) Processor)

Further known sources of error: the limited number of empty bands.
